# Molecular dynamics: survival, melting and thermal motion: Sm4Au3Br11, polymorph S14

The nominal charges in Sm4Au3Br11 are Sm +2, Au +1 and Br -1.

Heating polymorph S14 at 20 K/ps and zero pressure in the learned potential (216 atoms, classical nuclei, and no surface, so a crystal superheats); ± is the standard error over runs, or half the step between readings if larger
run   mean order stays under 0.25 (K)  all atoms flow (K)  run ended (K)
1     1313                             1313                1472, flowing
2     1273                             1234                1433, flowing
3     1313                             1313                1512, flowing
mean  1300 ± 20                        1287 ± 27

The melt less the crystal, both at 920 K; ± is from five blocks of 8 ps in all, doubled for their correlation, and leaves out slower swings of the melt, which may not have settled in so short a run
enthalpy, the heat of melting (meV/atom)  38 ± 7
change of volume (Å³/atom)                3.54 ± 0.24

A slab of the crystal beside its melt, which began as a third of the box, 40 ps at each temperature after 4 ps of settling; the rise is between the run's first and last 6 ps, so it misses what melted sooner and can be small where the slab has gone; ± is from the enthalpy's scatter, allowing for its correlation; only growth shows that a run is below the melting point, since a slab can stand this long above it
T (K)  enthalpy's rise (% of the heat of melting)  slab's atoms still in place, steadiest element (%)  melt on the lattice (%)
740    -19 ± 7                                     83                                                  5 to 2
830    0 ± 10                                      60                                                  3 to 1
920    4 ± 14                                      47                                                  3 to 2
1010   14 ± 14                                     7                                                   4 to 3
1100   7 ± 13                                      3                                                   1 to 0
1190   -94 ± 16                                    1                                                   1 to 2

Fixed temperatures, 50 ps each; ± is from five blocks; the enthalpy is from the crystal at rest; order is 1 at rest, and falls to 0 in a liquid but also where whole layers slide or groups turn; moves are over the last 40 ps, after settling; relaxed is the last frame at 0 K against the start
T set (K)  found (K)  enthalpy (meV/atom)  V (Å³/atom)     mean order  elements' order  atoms beyond 2 Å, 6 Å (%)  relaxed (meV/atom)
300        307        81.0 ± 1.1           29.258 ± 0.042  0.93        0.91 to 0.95     0, 0                       0.0
450        450        120.2 ± 1.5          29.691 ± 0.024  0.88        0.86 to 0.92     0, 0                       0.0
600        609        164.4 ± 1.4          30.033 ± 0.091  0.85        0.84 to 0.91     0, 0                       0.0
775        770        212.4 ± 2.4          30.403 ± 0.056  0.78        0.76 to 0.85     0, 0                       0.0
925        922        265.1 ± 3.9          31.263 ± 0.118  0.63        0.48 to 0.74     3, 0                       6.9

Straight lines through the runs set at 300, 450, 600 and 775 K, against the temperatures found
volume expansion (10⁻⁶/K)  82 ± 5
heat capacity (k/atom)     3.29 ± 0.06

Motion with no defects put in: the thermal factor B at 300 K, which is 8π² times an atom's variance along one direction, among those that kept to one site; and the moves from start to end of 40 ps at 925 K; D is an upper limit where under two atoms went 6 Å
element  B (Å²)       atoms in B  atoms beyond 2 Å  beyond 6 Å  D (cm²/s)
Br       1.44 ± 0.07  132         0 of 132          0           not resolved
Sm       1.30 ± 0.07  48          0 of 48           0           not resolved
Au       1.71 ± 0.12  36          7 of 36           0           not resolved

Configurations for which the potential warned that its answers are less reliable, which the errors here leave out
in                              share (%)
the heating                     88
the runs beside the melt        61
the runs at fixed temperatures  100

Wall time and hardware
Molecular dynamics (heating, beside the melt, fixed temperatures) in the learned potential, 216 to 648 atoms, 258140 configurations: 449 s on one NVIDIA H100
